# A swap for F3-1: Y12ZnSn4

Its self-consistent runs, the preliminary ones and those for corrections included. Energies and band edges depend on the cutoff and k-points, and different programs and functionals share no zero. A gap that is reported also takes in k-points off these meshes
| Program | Functional | Cutoff (eV) | Cell | Å³/atom | k-points | Energy (eV) | Band edges on its mesh (eV) | Pressure (GPa) | Largest force (eV/Å) |
| --- | --- | --- | --- | --- | --- | --- | --- | --- | --- |
| Our DFT code | r2scan+rvv10 | 500 | Y24Zn2Sn8 | 29.123 | 7 | −147558.95318 |  | −0.139 | 0.0508 |
| Our DFT code | r2scan+rvv10 | 500 | Y24Zn2Sn8 | 29.053 | 26 | −147558.95338 |  | 0.002 | 0.0026 |
| Our DFT code | r2scan+rvv10 | 500 | Y24Zn2Sn8 | 29.053 | 50 | −147558.95451 |  | 0.001 | 0.0038 |
| Our DFT code | r2scan+rvv10 | 500 | Y48Sn16Zn4 | 29.053 | 7 | −295117.67125 |  | −0.065 | 0.0108 |
| Our DFT code | r2scan+rvv10 | 500 | Y48Zn4Sn16 | 29.053 | 7 | −295117.64218 |  | −0.069 | 0.0061 |
| Our DFT code | r2scan+rvv10 | 500 | Y48Zn4Sn16 | 29.053 | 7 | −295117.66799 |  | −0.069 | 0.0195 |
| Our DFT code | r2scan+rvv10 | 500 | Y24Zn2Sn8 | 29.053 | 85 | −147558.96030 |  | 0.008 | 0.0121 |
| Our DFT code | r2scan+rvv10 | 500 | Y24Zn2Sn8 | 29.053 | 26 | −147558.95338 |  |  |  |
| Our DFT code | r2scan+rvv10 | 500 | Y24Zn2Sn8 | 29.053 | 13 | −147558.96149 |  | 0.006 | 0.0188 |
| Our DFT code | r2scan+rvv10 | 500 | Y48Sn16Zn4 | 29.053 | 43 | −295117.66905 |  | −0.064 | 0.0125 |
| Our DFT code | r2scan+rvv10 | 500 | Y48Zn4Sn16 | 29.053 | 43 | −295117.66623 |  | −0.068 | 0.0232 |
| Our DFT code | r2scan+rvv10 | 500 | Y48Zn4Sn16 | 29.053 | 43 | −295117.64541 |  | −0.068 | 0.0107 |
| Our DFT code | r2scan+rvv10 | 500 | Y48Zn4Sn16 | 29.053 | 7 | −295117.91918 |  | −0.002 | 0.0230 |
| Our DFT code | r2scan+rvv10 | 500 | Y48Zn4Sn16 | 29.053 | 43 | −295117.91633 |  | 0.001 | 0.0250 |
| Our DFT code | r2scan+rvv10 | 500 | Y48Zn4Sn16 | 29.053 | 7 | −295117.00762 |  | 0.079 | 0.0074 |
| Our DFT code | r2scan+rvv10 | 500 | Y48Zn4Sn16 | 29.053 | 7 | −295116.62441 |  | 0.052 | 0.0049 |
| Our DFT code | r2scan+rvv10 | 500 | Y48Zn4Sn16 | 29.053 | 7 | −295116.62529 | 10.2585 10.2589 | 0.001 | 0.0098 |
| Our DFT code | r2scan+rvv10 | 500 | Y48Zn4Sn16 | 29.053 | 43 | −295117.01856 |  | 0.081 | 0.0125 |
| Our DFT code | r2scan+rvv10 | 500 | Y48Zn4Sn16 | 29.053 | 7 | −295117.92088 |  | 0.001 | 0.0088 |

Further known sources of error: forms, sites, paths or phases that the search missed.
